# Thermal expansion and heat capacity: Hg2Ge3Ru3Pb4F44, polymorph S349

The nominal charges in Hg2Ge3Ru3Pb4F44 are Hg +2, Ge +4, Ru +4, Pb +4 and F -1.

Thermal expansion and heat capacity of polymorph S349, from harmonic phonons in the learned potential
| At 300 K | Value | Error bar | The bar covers |
| --- | --- | --- | --- |
| Volume expansion, first order (10⁻⁶/K) | 91.0 | ±21.8 | supercell, mesh and strain; the two theories |
| Volume expansion, quasi-harmonic over volume (10⁻⁶/K) | 69.3 | ±21.7 | the two theories; the fit's range |
| Grüneisen parameter, αBV/Cv | 0.64 | ±0.15 | supercell, mesh and strain; the two theories |
| Cp (J/(K mol of atoms)) | 20.75 | ±0.18 | supercell, mesh and strain; the expansion's bar |
| Vibrational entropy (J/(K mol of atoms)) | 27.41 | ±0.01 | supercell, mesh and strain |
| Static bulk modulus (GPa) | 16.5 | ±0.1 | supercell, mesh and strain |
| Bulk modulus, quasi-harmonic over volume (GPa) | 15.7 | ±0.3 | the fit's range |
| Cp (J/(g K)) | 0.449 | ±0.004 | supercell, mesh and strain; the expansion's bar |
| Debye temperature of the hot limit, from the mean square frequency (K) | 675 | not calculated | nothing |

Linear expansion of S349 at 300 K, to first order (10⁻⁶/K)
| Run | Along a | Along b | Along c | Least principal value | Middle | Greatest |
| --- | --- | --- | --- | --- | --- | --- |
| Main | 34.9 | 18.8 | 40.7 | 13.4 | 30.3 | 47.4 |
| Repeated with other settings | 35.9 | 18.8 | 41.4 | 13.7 | 28.8 | 50.2 |

Against temperature
| T (K) | Volume expansion, first order (10⁻⁶/K) | Volume expansion, quasi-harmonic over volume (10⁻⁶/K) | Cp, first order (J/(g K)) | Bulk modulus, quasi-harmonic over volume (GPa) |
| --- | --- | --- | --- | --- |
| 100 | 68.6 | 60.9 | 0.241 | 15.7 |
| 200 | 85.1 | 70.7 | 0.378 | 15.6 |
| 300 | 91.0 | 69.3 | 0.449 | 15.7 |
| 400 | 93.7 | 64.3 | 0.488 | 16.0 |
| 600 | 95.9 | 51.9 | 0.527 | 17.0 |

Sources of the error bar on the first-order volume expansion of S349, added in quadrature
| Source | Arithmetic | Change (10⁻⁶/K) |
| --- | --- | --- |
| supercell, mesh and strain | 92.71 − 91.03 | 1.68 |
| the two theories | 69.31 − 91.03 | −21.72 |

Limits and warnings
No bar covers anharmonicity beyond the quasi-harmonic level or the functional's error.
With the force constants interpolated between the supercell's own wave vectors, S349 has imaginary modes down to 0.06i THz, which are left out of any sum that meets them. At q = (−1/17, 1/17, 2/17) in the conventional cell's reciprocal axes, interpolation gives 0.06i THz, and a supercell that holds that wave vector gives 0.18 THz. So that mode is an artefact of the interpolation.
The potential has no spins, so magnetic order, its heat capacity and its coupling to the lattice are left out.
In S349 57% of the rms force at 600 K isn't harmonic, so its values at that temperature and above are rough.
For Hg in S349 47% of the rms force isn't harmonic at 300 K, so that element's motion is rough from there.
No separate long-range electric term is added to the phonons, so the splitting of longitudinal from transverse optical modes is missing at Γ and rough near it.
Values above room temperature assume that the phase survives.

Wall time and hardware
The relaxation and the phonons at rest, under strain and at each volume, with their tests, in the learned potential, for S349 (56 atoms in the cell): 260 s on one H100 and 20 CPU cores, both shared with up to five other calculations.


The quasi-harmonic bulk modulus rises on warming here, which is suspect. The scan over volume keeps the shape of least static
  energy at each volume, and not that of least free energy. In another structure, where that was tested by freeing all six
  strains, it had left the expansion above 300 K too low. So the quasi-harmonic values are rough, most of all when hot.